# Thermal conductivity of the lattice: Mn3VSb3O13, polymorph F1

The nominal charges in Mn3VSb3O13 are Mn +2, V +5, Sb +5 and O -2.

Thermal conductivity of the lattice of polymorph F1, from three-phonon and isotope scattering in the learned potential (phono3py, relaxation times, with the terms between branches)
Polymorph F1's values are those of ordering F1-1 (P-1, 40 atoms) alone. It stands for 98% of the weight at 300 K, which is its own and that of any other orderings that weren't calculated and are assigned to it. It is periodic, so disorder among the sites isn't included.
| T (K) | Mean over directions (W/(m K)) | Share from coherence between branches |
| --- | --- | --- |
| 100 | 12.4 | 1% |
| 200 | 5.06 | 7% |
| 300 | 3.44 | 16% |
| 600 | 2.13 | 36% |
| 900 | 1.74 | 48% |

At 300 K, in W/(m K)
| Mean | Error bar | Along a | Along b | Along c | Mean with 30 nm grains |
| --- | --- | --- | --- | --- | --- |
| 3.4 | ±1.4 | 3.85 | 3.27 | 3.04 | 2.22 |

Sources of the error bar of F1, added in quadrature
| Source | Arithmetic | Change (W/(m K)) |
| --- | --- | --- |
| Mesh, carried on to an endless one | (3.435 − 2.922)/(∛(112/45) − 1) | 1.444 |
| Range of the constants | 2.990 − 2.922 | 0.068 |

Diffusivity κ/C and effusivity √(κC) of F1, from the mean conductivity and the harmonic heat capacity
| T (K) | κ (W/(m K)) | C (MJ/(m³ K)) | Diffusivity (mm²/s) | Effusivity (W √s/(m² K)) |
| --- | --- | --- | --- | --- |
| 100 | 12.4 | 0.957 | 13.0 | 3450 |
| 300 | 3.44 | 2.62 | 1.31 | 3000 |
| 600 | 2.13 | 3.28 | 0.651 | 2640 |

The modes of F1 at 300 K, with medians weighted by the heat carried as particles
| Median frequency (THz) | Speed (km/s) | Lifetime (ps) | Mean free path (nm) |
| --- | --- | --- | --- |
| 2.1 | 2.68 | 7.8 | 19 |

Anharmonicity of F1
| T (K) | Width ÷ frequency, capped at 100%, mean by heat capacity | Heat capacity in overdamped modes | Anharmonic share of the rms force |
| --- | --- | --- | --- |
| 100 | 0.3% | 0.0% | 17% |
| 300 | 1.4% | 0.0% | 20% |
| 600 | 3.0% | 0.0% | 26% |

Limits and warnings
The bar is the mean's alone, and covers the mesh and the range of the third-order constants, but those constants weren't tested against DFT for F1. It doesn't cover the harmonic supercell's size, four-phonon scattering, the shift of frequencies with temperature or defects, which may matter more.
In F1 a coarser mesh changes the value at 300 K by −15%, so it isn't converged to better than that.
The potential has no spins, so magnetic order, its heat capacity and its coupling to the lattice are left out.
No separate long-range electric term is added to the phonons, so the splitting of longitudinal from transverse optical modes is missing at Γ and rough near it.
The values are for a perfect crystal, and assume that the phase survives at each temperature.

Wall time and hardware
The test of anharmonicity, the third-order constants and phono3py's three runs, in the learned potential, for F1 (40 atoms in the cell): 1,057 s on one H100 and 20 CPU cores, both shared with up to five other calculations.


